# Phonons of Gd2Tl4Sn3S11 in DFT: GdTlSnS4

Calculated with VASP (r²SCAN+rVV10) and phonopy.

## The displacements

| Run | Atom | Displacement (Å) | Energy above the undisplaced cell (meV) | Restoring force over displacement (eV/Å²) | Electronic steps |
| --- | --- | --- | --- | --- | --- |
| 1 | S 1 | 0.0000 0.0200 0.0000 | 1.17 | 5.697 | 49 |
| 2 | S 1 | −0.0015 0.0000 0.0199 | 1.72 | 8.778 | 53 |
| 3 | S 1 | 0.0197 −0.0033 −0.0000 | 1.16 | 5.795 | 49 |
| 4 | S 3 | 0.0000 0.0200 0.0000 | 1.82 | 9.039 | 49 |
| 5 | S 3 | −0.0015 0.0000 0.0199 | 1.12 | 5.516 | 50 |
| 6 | S 3 | 0.0197 −0.0033 −0.0000 | 1.43 | 7.279 | 48 |
| 7 | S 5 | 0.0000 0.0200 0.0000 | 1.09 | 5.407 | 49 |
| 8 | S 5 | −0.0015 0.0000 0.0199 | 1.74 | 8.583 | 49 |
| 9 | S 5 | 0.0197 −0.0033 −0.0000 | 1.37 | 6.790 | 50 |
| 10 | S 7 | 0.0000 0.0200 0.0000 | 0.94 | 4.567 | 49 |
| 11 | S 7 | −0.0015 0.0000 0.0199 | 1.49 | 7.344 | 49 |
| 12 | S 7 | 0.0197 −0.0033 −0.0000 | 1.28 | 6.585 | 50 |
| 13 | S 9 | 0.0000 0.0200 0.0000 | 1.34 | 6.539 | 48 |
| 14 | S 9 | −0.0015 0.0000 0.0199 | 0.94 | 4.582 | 49 |
| 15 | S 9 | 0.0197 −0.0033 −0.0000 | 1.66 | 8.141 | 48 |
| 16 | S 11 | 0.0000 0.0200 0.0000 | 1.53 | 7.569 | 49 |
| 17 | S 11 | −0.0015 0.0000 0.0199 | 1.54 | 7.593 | 49 |
| 18 | S 11 | 0.0197 −0.0033 −0.0000 | 0.77 | 3.752 | 49 |
| 19 | Sn 23 | 0.0000 0.0200 0.0000 | 2.14 | 10.712 | 49 |
| 20 | Sn 23 | −0.0015 0.0000 0.0199 | 2.03 | 10.462 | 49 |
| 21 | Sn 23 | 0.0197 −0.0033 −0.0000 | 2.07 | 10.579 | 59 |
| 22 | Sn 25 | 0.0000 0.0200 0.0000 | 1.99 | 10.060 | 50 |
| 23 | Sn 25 | −0.0015 0.0000 0.0199 | 2.52 | 12.562 | 51 |
| 24 | Sn 25 | 0.0197 −0.0033 −0.0000 | 1.85 | 9.120 | 51 |
| 25 | Gd 29 | 0.0000 0.0200 0.0000 | 1.85 | 9.227 | 48 |
| 26 | Gd 29 | −0.0015 0.0000 0.0199 | 1.33 | 6.363 | 49 |
| 27 | Gd 29 | 0.0197 −0.0033 −0.0000 | 1.15 | 5.644 | 49 |
| 28 | Tl 33 | 0.0000 0.0200 0.0000 | 0.35 | 1.701 | 48 |
| 29 | Tl 33 | −0.0015 0.0000 0.0199 | 0.44 | 2.118 | 54 |
| 30 | Tl 33 | 0.0197 −0.0033 −0.0000 | 0.48 | 2.556 | 48 |
| 31 | Tl 37 | 0.0000 0.0200 0.0000 | 0.39 | 1.841 | 49 |
| 32 | Tl 37 | −0.0015 0.0000 0.0199 | 0.47 | 2.277 | 50 |
| 33 | Tl 37 | 0.0197 −0.0033 −0.0000 | 0.55 | 2.707 | 50 |
| 34 | S 1 | 0.0000 −0.0200 0.0000 | 1.14 | 5.679 | 48 |
| 35 | S 1 | 0.0015 0.0000 −0.0199 | 1.72 | 8.319 | 49 |
| 36 | S 1 | −0.0197 0.0033 0.0000 | 1.18 | 5.754 | 49 |
| 37 | S 3 | 0.0000 −0.0200 0.0000 | 1.83 | 9.048 | 49 |
| 38 | S 3 | 0.0015 0.0000 −0.0199 | 1.11 | 5.488 | 49 |
| 39 | S 3 | −0.0197 0.0033 0.0000 | 1.54 | 7.395 | 48 |
| 40 | S 5 | 0.0000 −0.0200 0.0000 | 1.05 | 5.406 | 51 |
| 41 | S 5 | 0.0015 0.0000 −0.0199 | 1.81 | 9.008 | 48 |
| 42 | S 5 | −0.0197 0.0033 0.0000 | 1.38 | 6.795 | 49 |
| 43 | S 7 | 0.0000 −0.0200 0.0000 | 0.91 | 4.543 | 50 |
| 44 | S 7 | 0.0015 0.0000 −0.0199 | 1.44 | 7.097 | 49 |
| 45 | S 7 | −0.0197 0.0033 0.0000 | 1.38 | 6.464 | 50 |
| 46 | S 9 | 0.0000 −0.0200 0.0000 | 1.33 | 6.580 | 48 |
| 47 | S 9 | 0.0015 0.0000 −0.0199 | 0.93 | 4.663 | 49 |
| 48 | S 9 | −0.0197 0.0033 0.0000 | 1.66 | 8.293 | 48 |
| 49 | Sn 23 | 0.0000 −0.0200 0.0000 | 2.16 | 10.614 | 48 |
| 50 | Sn 23 | 0.0015 0.0000 −0.0199 | 2.14 | 10.327 | 51 |
| 51 | Sn 23 | −0.0197 0.0033 0.0000 | 2.18 | 10.635 | 48 |
| 52 | Gd 29 | 0.0000 −0.0200 0.0000 | 1.85 | 9.232 | 48 |
| 53 | Gd 29 | 0.0015 0.0000 −0.0199 | 1.28 | 6.468 | 50 |
| 54 | Gd 29 | −0.0197 0.0033 0.0000 | 1.08 | 5.782 | 50 |
| 55 | Tl 33 | 0.0000 −0.0200 0.0000 | 0.36 | 1.682 | 48 |
| 56 | Tl 33 | 0.0015 0.0000 −0.0199 | 0.44 | 2.212 | 49 |
| 57 | Tl 33 | −0.0197 0.0033 0.0000 | 0.55 | 2.397 | 49 |
| 58 | Tl 37 | 0.0000 −0.0200 0.0000 | 0.38 | 1.869 | 48 |
| 59 | Tl 37 | 0.0015 0.0000 −0.0199 | 0.46 | 2.210 | 48 |
| 60 | Tl 37 | −0.0197 0.0033 0.0000 | 0.51 | 2.563 | 49 |
| 61 | S 11 | 0.0000 −0.0200 0.0000 | 1.53 | 7.568 | 48 |
| 62 | S 11 | 0.0015 0.0000 −0.0199 | 1.52 | 7.601 | 50 |
| 63 | S 11 | −0.0197 0.0033 0.0000 | 0.76 | 3.751 | 49 |
| 64 | Sn 25 | 0.0000 −0.0200 0.0000 | 2.05 | 10.064 | 49 |
| 65 | Sn 25 | 0.0015 0.0000 −0.0199 | 2.53 | 12.561 | 48 |
| 66 | Sn 25 | −0.0197 0.0033 0.0000 | 1.90 | 9.123 | 53 |

## The run that the report quotes

```
DAV:  45    -0.939987168053E+03    0.37358E-06   -0.34901E-05  8312   0.229E-02    0.551E-02
DAV:  46    -0.939987174287E+03   -0.62336E-05   -0.26571E-05  8112   0.243E-02    0.599E-02
DAV:  47    -0.939987172633E+03    0.16539E-05   -0.21891E-05  8040   0.249E-02    0.635E-02
DAV:  48    -0.939987173760E+03   -0.11268E-05   -0.16004E-05  7912   0.177E-02    0.655E-02
DAV:  49    -0.939987175346E+03   -0.15865E-05   -0.11307E-05  6912   0.145E-02    0.731E-02
DAV:  50    -0.939987176709E+03   -0.13630E-05   -0.95702E-06  6736   0.146E-02    0.755E-02
DAV:  51    -0.939987177621E+03   -0.91151E-06   -0.71780E-06  6600   0.121E-02
   1 F= -.93998718E+03 E0= -.93998718E+03  d E =-.579467E-33  mag=    28.0000
```

```
  FREE ENERGIE OF THE ION-ELECTRON SYSTEM (eV)
  ---------------------------------------------------
  free  energy   TOTEN  =      -939.98717762 eV

  energy  without entropy=     -939.98717762  energy(sigma->0) =     -939.98717762
 POSITION                                       TOTAL-FORCE (eV/Angst)
 -----------------------------------------------------------------------------------
     10.19680      1.90453      3.15446        -0.002233     -0.000424      0.001783
     10.19680      5.71359      3.15446         0.022596     -0.000414      0.084298
      8.63239     -0.00000      0.39806         0.002103      0.001807     -0.002658
      8.63239      3.80906      0.39806         0.001844     -0.000890     -0.002934
      2.67781     -0.00000      2.56420         0.002586     -0.000056     -0.000871
      2.67781      3.80906      2.56420         0.001303      0.000124      0.000012
      4.86258     -0.00000      9.67215         0.001888     -0.001343     -0.004501
      4.86258      3.80906      9.67215         0.000347     -0.000425     -0.005480
      1.19534      1.90453      4.94002        -0.014216     -0.012656      0.014996
      1.19534      5.71359      4.94002        -0.014117      0.011427      0.014945
      0.00000      0.00000      0.00000         0.000303     -0.000035     -0.015576
      0.00000      3.80906      0.00000        -0.002587      0.000062     -0.006422
      9.29031      0.00000      6.24350        -0.015618      0.012699      0.017336
      9.29031      3.80906      6.24350        -0.015713     -0.011423      0.017370
      5.62307      1.90453      1.51137        -0.003581      0.001360     -0.001605
      5.62307      5.71359      1.51137        -0.002076      0.000465     -0.000657
      0.28884     -0.00000      8.02906         0.025100      0.000439      0.093818
      0.28884      3.80906      8.02906        -0.002779      0.000431      0.002189
      7.80784      1.90453      8.61932         0.002619      0.000086     -0.002272
      7.80784      5.71359      8.61932         0.003953     -0.000107     -0.003213
      1.85326      1.90453     10.78545        -0.005344     -0.001791     -0.003811
      1.85326      5.71359     10.78545        -0.005086      0.000933     -0.003504
      4.07049      0.00000      0.48048         0.001537      0.001119      0.009284
      4.07049      3.80906      0.48048         0.002370      0.000031      0.007512
     -0.41853      0.00000      5.62293         0.003763      0.000408     -0.251658
     -0.41704      3.80906      5.60299         0.030270     -0.000063     -0.019670
      6.41516      1.90453     10.70304         0.000478     -0.001085      0.000905
      6.41516      5.71359     10.70304        -0.000364     -0.000048      0.002742
      9.87293      0.00000      9.24828        -0.010600      0.011182      0.014457
      9.87293      3.80906      9.24828        -0.010729     -0.011928      0.014372
      0.61272      1.90453      1.93524        -0.010256     -0.011470      0.016637
      0.61272      5.71359      1.93524        -0.010315      0.011463      0.016792
      7.89342     -0.00000      3.31505         0.009977     -0.006233     -0.001519
      7.89342      3.80906      3.31505         0.009927      0.007304     -0.001488
      2.59223      1.90453      7.86847         0.007661      0.006287     -0.002599
      2.59223      5.71359      7.86847         0.007804     -0.007299     -0.002635
      6.41675     -0.00000      6.88162        -0.003993     -0.000873      0.000479
      6.41675      3.80906      6.88162        -0.003609      0.000052      0.000313
      4.06890      1.90453      4.30189        -0.002403      0.000934      0.001342
      4.06890      5.71359      4.30189        -0.002809     -0.000051      0.001490
 -----------------------------------------------------------------------------------
    total drift:                               -0.000583     -0.000596      0.001275
```

## Frequencies at the wave vectors that the supercell holds, in THz

(0.500, 0.000, 0.000): 1.06 1.13 1.27 1.31 1.42 1.48 1.49 1.52 1.53 1.58 1.72 1.74 2.18 2.34 2.37 2.39 2.43 2.54 2.62 2.96 3.18 3.32 4.16 4.35 4.36 4.61 4.68 4.73 4.81 4.90 4.95 5.12 5.88 5.99 6.22 6.43 6.45 6.56 6.61 6.62 6.97 7.00 7.19 7.28 7.48 7.52 7.81 7.83 8.10 8.21 8.42 8.61 8.74 8.93 9.11 9.20 9.36 9.38 9.50 9.58
